# Charges and bonding: BeXe5Cl12, polymorph S17

Calculated with VASP (r²SCAN+rVV10, r²SCAN and HSE06).

The nominal charges in BeXe5Cl12 are Be +2, Xe +2 and Cl -1.

Charges and bonding of BeXe5Cl12 in polymorph S17
Structure: S17 (P1), 36 atoms
Method: Bader basins of the density in r²SCAN with rVV10, by critic2

Bader charges (e) and basin volumes (Å³), as each element's mean (± is the change with lighter settings and to HSE06, and at least 0.01)
Be: +1.70 ± 0.02, nominal charge +2, volume 1.9
Xe: +0.04 ± 0.01, nominal charge +2, volume 53.4, sites from +0.02 to +0.08
Cl: -0.16 ± 0.01, nominal charge -1, volume 30.9, sites from -0.85 to +0.01
Nominal charges are assumed with the formula, for every polymorph alike, and need not be this structure's oxidation states

Hirshfeld charges (e), as each element's mean
Be +0.12, Xe +0.04, Cl -0.02

Least density on the line between neighbours (e/Å³), as a mean, with their mean distance and the ELF there
Cl–Cl: 1.10 at 2.00 Å, ELF 0.75
Be–Cl: 0.37 at 2.03 Å, ELF 0.64
Xe–Cl: 0.04 at 3.89 Å, ELF 0.02
Xe–Xe: 0.03 at 4.27 Å, ELF 0.02
Only the outer shell of Be counts in this ELF, which raises it beside that element even where a bond is ionic. A high value there doesn't show covalent bonding.

Range of the smooth density's electrostatic energy at the nuclei, among each element's sites (eV; not core levels: no exchange, correlation or one-centre terms)
Be 0.00, Xe 0.68, Cl 0.92

Wall time and hardware
Rough PBE steps, only to start the orbitals (for the charges), in VASP at 600 eV, 36 atoms of S17 (P1), 6 k-points, 160 bands: 140 s on 16 CPU cores (AMD EPYC)
r²SCAN+rVV10, self-consistent (for the charges), in VASP at 600 eV, 36 atoms of S17 (P1), 6 k-points, 160 bands: 365 s on 16 CPU cores (AMD EPYC)
r²SCAN+rVV10, ELF of converged orbitals (for the charges), in VASP at 600 eV, 36 atoms of S17 (P1), 6 k-points, 160 bands: 17 s on 16 CPU cores (AMD EPYC)
Rough PBE steps, only to start the orbitals (for the charges' error bars), in VASP at 500 eV, 36 atoms of S17 (P1), 2 k-points, 160 bands: 24 s on 16 CPU cores (AMD EPYC)
r²SCAN, self-consistent (for the charges' error bars), in VASP at 500 eV, 36 atoms of S17 (P1), 2 k-points, 160 bands: 36 s on 16 CPU cores (AMD EPYC)
HSE06, self-consistent from converged r²SCAN orbitals (for the charges' error bars), in VASP at 500 eV, 36 atoms of S17 (P1), 2 k-points, 144 bands: 184 s on 16 CPU cores (AMD EPYC)
Bader basins in critic2, 36 atoms of S17 (P1), grid 80×200×270: 26.2 s with 16 CPU threads (AMD EPYC)
Hirshfeld charges in critic2, 36 atoms of S17 (P1), grid 80×200×270: 17.9 s with 16 CPU threads (AMD EPYC)
